# The linear electro-optic effect: Cs5K5Rb6Tl5Au6Cl18F9, polymorph F1

The nominal charges in Cs5K5Rb6Tl5Au6Cl18F9 are Cs +1, K +1, Rb +1, Tl +1, Au +1, Cl -1 and F -1.

## Ordering F1-176 (P1)

It stands for 93% of the polymorph at 300 K. Its modes are its own, so what follows isn't averaged with other orderings.

The modes are from r²SCAN+rVV10, and the response to a field from r²SCAN, in our DFT code.

A field changes the inverse of ε∞ by r times the field, which is the linear electro-optic effect. In a field too fast for the crystal to change its shape, r has two parts. The electrons' is −4d/n⁴ along a principal axis, from the second-harmonic tensor d that was calculated with the piezoelectricity. In pm/V, with the light's pairs xx, yy, zz, yz, xz and xy as rows and the field along x, y and z as columns, it is:

```
 0.570  -0.096  -0.096
-0.150  -0.437  -0.158
 0.108  -0.013   0.128
-0.062  -0.160  -0.014
-0.092  -0.061   0.109
-0.102  -0.148  -0.059
```

The ions' part comes from modes that both carry a dipole p and have a Raman tensor R. A field E moves the mode by p·E/ω², which changes ε∞ by 4πR/V times that. The dipoles and tensors are those calculated for the infrared and Raman spectra. Each mode gives the following to r₁₃, the largest entry of the whole, and to its own largest entry, in pm/V:

| cm⁻¹ | Symmetry | Size of p (e/√amu) | Size of R (Å²/√amu) | To r₁₃ | Its largest |
| --- | --- | --- | --- | --- | --- |
| 15.2 | A | 0.0748 | 0.167 | 0.2802 | 0.7093 |
| 16.2 | A | 0.0543 | 0.359 | 0.3982 | 0.8413 |
| 19.0 | A | 0.0867 | 0.237 | -0.7764 | 0.9384 |
| 20.3 | A | 0.0682 | 0.354 | 0.0184 | 0.7743 |
| 20.4 | A | 0.0438 | 0.196 | -0.0012 | 0.2948 |
| 23.1 | A | 0.0596 | 0.385 | -0.0175 | 0.4283 |
| 25.1 | A | 0.0372 | 0.335 | -0.0855 | 0.2160 |
| 25.5 | A | 0.0422 | 0.395 | -0.2520 | 0.4160 |
| 27.4 | A | 0.0448 | 0.255 | -0.0001 | 0.2701 |
| 27.6 | A | 0.0482 | 0.230 | 0.0042 | 0.2343 |
| 29.1 | A | 0.0587 | 0.349 | -0.2566 | 0.2566 |
| 29.4 | A | 0.0238 | 0.198 | 0.0093 | 0.0761 |
| 30.0 | A | 0.0457 | 0.246 | -0.0599 | 0.1975 |
| 30.2 | A | 0.1162 | 0.253 | 0.0217 | 0.4531 |
| 31.8 | A | 0.0369 | 0.190 | 0.0617 | 0.1342 |
| 32.4 | A | 0.0769 | 0.219 | -0.0066 | 0.2035 |
| 32.7 | A | 0.0820 | 0.460 | -0.1506 | 0.4465 |
| 33.6 | A | 0.0582 | 0.308 | -0.2796 | 0.2796 |
| 34.9 | A | 0.0564 | 0.262 | -0.1347 | 0.1650 |
| 35.1 | A | 0.0279 | 0.478 | -0.0960 | 0.1628 |
| 35.9 | A | 0.0446 | 0.415 | 0.1192 | 0.1891 |
| 37.2 | A | 0.0284 | 0.424 | -0.0119 | 0.1384 |
| 37.9 | A | 0.0811 | 0.218 | -0.0320 | 0.1896 |
| 39.1 | A | 0.0313 | 0.344 | 0.0123 | 0.0930 |
| 39.8 | A | 0.0750 | 0.342 | -0.0320 | 0.1521 |
| 40.8 | A | 0.0464 | 0.223 | -0.0513 | 0.0716 |
| 41.6 | A | 0.0604 | 0.347 | 0.0064 | 0.1530 |
| 41.8 | A | 0.0222 | 0.276 | 0.0029 | 0.0441 |
| 43.3 | A | 0.0862 | 0.448 | -0.2365 | 0.2365 |
| 43.6 | A | 0.0144 | 0.236 | 0.0074 | 0.0263 |
| 45.0 | A | 0.0525 | 0.237 | 0.0475 | 0.0605 |
| 45.7 | A | 0.0213 | 0.444 | 0.0608 | 0.0608 |
| 46.4 | A | 0.0404 | 0.313 | -0.1159 | 0.1159 |
| 47.6 | A | 0.0363 | 0.246 | -0.0219 | 0.0608 |
| 48.8 | A | 0.0920 | 0.364 | -0.0402 | 0.1390 |
| 49.2 | A | 0.0900 | 0.199 | -0.0025 | 0.0994 |
| 50.5 | A | 0.0829 | 0.405 | 0.0810 | 0.2201 |
| 51.0 | A | 0.0715 | 0.372 | 0.0544 | 0.1191 |
| 51.8 | A | 0.0406 | 0.430 | -0.0666 | 0.0724 |
| 53.0 | A | 0.0733 | 0.388 | 0.0493 | 0.0969 |
| 53.1 | A | 0.0760 | 0.481 | -0.2514 | 0.2514 |
| 55.0 | A | 0.0864 | 0.358 | -0.0060 | 0.1992 |
| 55.8 | A | 0.0587 | 0.213 | 0.0453 | 0.0453 |
| 57.0 | A | 0.0976 | 0.527 | -0.0009 | 0.2270 |
| 57.6 | A | 0.0347 | 0.279 | -0.0064 | 0.0508 |
| 58.3 | A | 0.0511 | 0.498 | -0.0579 | 0.0682 |
| 59.1 | A | 0.0970 | 0.417 | -0.0618 | 0.1493 |
| 60.1 | A | 0.0755 | 0.225 | 0.0166 | 0.0790 |
| 60.4 | A | 0.0501 | 0.416 | 0.0209 | 0.0684 |
| 63.6 | A | 0.0954 | 0.532 | 0.1094 | 0.1271 |
| 64.9 | A | 0.0838 | 0.244 | -0.0337 | 0.0461 |
| 65.3 | A | 0.0476 | 0.324 | 0.0006 | 0.0477 |
| 66.3 | A | 0.0528 | 0.386 | -0.0314 | 0.0510 |
| 67.8 | A | 0.0549 | 0.321 | 0.0129 | 0.0449 |
| 68.4 | A | 0.0728 | 0.468 | -0.0567 | 0.0800 |
| 70.2 | A | 0.0981 | 0.365 | -0.0394 | 0.0947 |
| 71.1 | A | 0.0644 | 0.529 | 0.0009 | 0.0799 |
| 72.6 | A | 0.1219 | 0.372 | 0.0351 | 0.0750 |
| 73.5 | A | 0.1396 | 0.330 | 0.0091 | 0.1179 |
| 74.5 | A | 0.0983 | 0.580 | -0.0416 | 0.1506 |
| 75.5 | A | 0.0560 | 0.561 | -0.0119 | 0.0639 |
| 77.2 | A | 0.0851 | 0.463 | 0.0237 | 0.0869 |
| 78.5 | A | 0.1144 | 0.317 | 0.0066 | 0.0786 |
| 80.1 | A | 0.1076 | 0.480 | 0.0465 | 0.0900 |
| 80.9 | A | 0.1796 | 0.656 | -0.0025 | 0.1966 |
| 82.7 | A | 0.2061 | 0.399 | 0.0671 | 0.1459 |
| 83.7 | A | 0.2108 | 0.316 | -0.0245 | 0.1464 |
| 85.2 | A | 0.2088 | 0.474 | 0.0143 | 0.2007 |
| 85.4 | A | 0.1701 | 0.487 | 0.0008 | 0.1512 |
| 87.3 | A | 0.1471 | 0.243 | -0.0051 | 0.0755 |
| 89.3 | A | 0.1456 | 0.593 | -0.1742 | 0.1923 |
| 90.3 | A | 0.1329 | 0.437 | 0.0365 | 0.1088 |
| 91.4 | A | 0.1873 | 0.530 | -0.0018 | 0.1892 |
| 93.1 | A | 0.1228 | 0.271 | 0.0145 | 0.0519 |
| 94.1 | A | 0.0957 | 0.335 | 0.0256 | 0.0404 |
| 94.5 | A | 0.1402 | 0.533 | -0.0038 | 0.1200 |
| 97.5 | A | 0.0972 | 0.539 | 0.0075 | 0.0973 |
| 98.6 | A | 0.0850 | 0.570 | -0.0010 | 0.0636 |
| 99.5 | A | 0.1598 | 0.782 | 0.0201 | 0.1719 |
| 101.6 | A | 0.1408 | 0.583 | 0.0740 | 0.0785 |
| 103.3 | A | 0.0664 | 0.627 | -0.0062 | 0.0522 |
| 104.5 | A | 0.1602 | 0.383 | -0.0222 | 0.0864 |
| 106.5 | A | 0.1265 | 0.464 | 0.0070 | 0.0713 |
| 108.8 | A | 0.1854 | 0.209 | 0.0063 | 0.0355 |
| 109.5 | A | 0.2929 | 0.326 | -0.0604 | 0.0996 |
| 110.5 | A | 0.1378 | 0.606 | -0.0010 | 0.0841 |
| 112.7 | A | 0.1214 | 0.623 | -0.0204 | 0.0663 |
| 113.7 | A | 0.0529 | 0.235 | 0.0080 | 0.0080 |
| 116.0 | A | 0.1045 | 0.492 | -0.0133 | 0.0285 |
| 116.9 | A | 0.1570 | 0.383 | 0.0228 | 0.0696 |
| 117.3 | A | 0.3198 | 0.662 | 0.0980 | 0.2359 |
| 118.9 | A | 0.0453 | 0.359 | 0.0012 | 0.0133 |
| 121.1 | A | 0.2307 | 0.453 | -0.0163 | 0.0901 |
| 121.7 | A | 0.2591 | 0.315 | 0.0027 | 0.0563 |
| 123.0 | A | 0.0406 | 0.415 | 0.0022 | 0.0143 |
| 123.7 | A | 0.2041 | 0.534 | 0.0429 | 0.1015 |
| 126.5 | A | 0.1732 | 0.423 | 0.0029 | 0.0566 |
| 126.8 | A | 0.1704 | 0.381 | -0.0069 | 0.0425 |
| 127.6 | A | 0.2660 | 0.510 | 0.0073 | 0.1116 |
| 129.7 | A | 0.1644 | 0.324 | -0.0023 | 0.0434 |
| 131.7 | A | 0.1464 | 0.712 | -0.1264 | 0.1264 |
| 132.8 | A | 0.1900 | 0.305 | 0.0283 | 0.0539 |
| 135.3 | A | 0.1496 | 0.426 | -0.0415 | 0.0415 |
| 136.5 | A | 0.2313 | 0.513 | 0.1253 | 0.1253 |
| 138.3 | A | 0.2907 | 0.435 | -0.0162 | 0.0730 |
| 140.0 | A | 0.1072 | 0.472 | -0.0283 | 0.0323 |
| 140.7 | A | 0.1133 | 0.339 | 0.0035 | 0.0303 |
| 141.6 | A | 0.0247 | 0.610 | 0.0029 | 0.0083 |
| 142.9 | A | 0.2660 | 0.352 | 0.0223 | 0.0373 |
| 143.5 | A | 0.2014 | 0.252 | 0.0169 | 0.0214 |
| 144.3 | A | 0.1384 | 0.392 | -0.0044 | 0.0318 |
| 146.4 | A | 0.0739 | 0.315 | -0.0013 | 0.0183 |
| 148.4 | A | 0.3327 | 0.630 | 0.0009 | 0.1488 |
| 149.8 | A | 0.3373 | 0.316 | 0.0389 | 0.0665 |
| 151.2 | A | 0.1296 | 0.387 | 0.0240 | 0.0240 |
| 151.3 | A | 0.1667 | 0.458 | 0.0304 | 0.0347 |
| 153.7 | A | 0.2352 | 0.309 | -0.0057 | 0.0470 |
| 154.9 | A | 0.1995 | 0.631 | -0.0614 | 0.0614 |
| 156.9 | A | 0.2295 | 0.458 | -0.0328 | 0.0570 |
| 157.6 | A | 0.1583 | 0.276 | -0.0026 | 0.0222 |
| 159.3 | A | 0.1349 | 0.385 | 0.0077 | 0.0299 |
| 161.4 | A | 0.2019 | 0.497 | 0.0022 | 0.0449 |
| 163.4 | A | 0.0852 | 0.709 | 0.0167 | 0.0204 |
| 165.3 | A | 0.3473 | 0.292 | 0.0040 | 0.0616 |
| 168.9 | A | 0.3577 | 0.216 | 0.0079 | 0.0354 |
| 172.3 | A | 0.3439 | 0.495 | -0.0230 | 0.1094 |
| 175.3 | A | 0.0999 | 0.212 | -0.0005 | 0.0107 |
| 176.6 | A | 0.2324 | 0.293 | 0.0133 | 0.0246 |
| 186.1 | A | 0.1972 | 0.415 | 0.0195 | 0.0253 |
| 189.2 | A | 0.4238 | 0.321 | -0.0116 | 0.0658 |
| 189.5 | A | 0.5306 | 0.212 | 0.0083 | 0.0512 |
| 193.7 | A | 0.2403 | 0.357 | -0.0077 | 0.0273 |
| 202.7 | A | 0.1582 | 0.298 | 0.0090 | 0.0143 |
| 205.8 | A | 0.2564 | 0.383 | 0.0000 | 0.0234 |
| 208.3 | A | 0.1890 | 0.411 | -0.0238 | 0.0260 |
| 221.8 | A | 0.3191 | 0.292 | 0.0041 | 0.0346 |
| 223.0 | A | 0.2892 | 0.347 | 0.0000 | 0.0202 |
| 228.8 | A | 0.4358 | 0.508 | -0.0683 | 0.0683 |
| 234.0 | A | 0.4857 | 0.471 | -0.0496 | 0.0665 |
| 242.8 | A | 0.7349 | 0.528 | 0.0349 | 0.0922 |
| 249.2 | A | 0.4770 | 0.573 | 0.0221 | 0.0321 |
| 267.6 | A | 0.3379 | 0.562 | 0.0017 | 0.0348 |
| 270.6 | A | 0.3714 | 0.516 | 0.0060 | 0.0387 |
| 274.8 | A | 0.3810 | 0.777 | 0.0235 | 0.0453 |
| 297.5 | A | 0.5203 | 0.876 | 0.0084 | 0.0715 |
| 303.1 | A | 0.2229 | 0.970 | -0.0158 | 0.0288 |
| 304.0 | A | 0.1442 | 1.245 | -0.0011 | 0.0286 |
| 305.6 | A | 0.1299 | 2.629 | -0.0062 | 0.0401 |
| 310.2 | A | 0.1257 | 1.063 | -0.0013 | 0.0321 |
| 313.6 | A | 0.0429 | 2.696 | -0.0007 | 0.0221 |
| 315.9 | A | 0.0848 | 2.057 | 0.0106 | 0.0256 |
| 324.8 | A | 0.3327 | 0.434 | 0.0079 | 0.0186 |
| 326.9 | A | 0.2255 | 0.349 | 0.0076 | 0.0076 |
| 329.7 | A | 0.1082 | 2.612 | -0.0177 | 0.0308 |
| 330.5 | A | 0.2529 | 0.351 | 0.0089 | 0.0154 |
| 335.8 | A | 0.2191 | 0.544 | -0.0016 | 0.0169 |
| 336.3 | A | 0.2907 | 0.511 | 0.0106 | 0.0235 |
| 349.2 | A | 0.2754 | 0.121 | -0.0019 | 0.0032 |
| 351.2 | A | 0.4715 | 1.345 | -0.0526 | 0.0606 |

Together with the electrons' part, the tensor at zero strain is:

```
 0.338  -1.094  -1.836
-1.416  -0.637  -0.093
 0.508   0.330  -0.168
-0.607  -0.385  -0.476
-1.381  -0.762   0.541
-0.074  -0.638  -0.457
```

So r₁₃ is -0.096 from the electrons plus -1.740 from the ions, or -1.836 pm/V. The bound on d gives an error of 0.061, an error of 1.03 Å² in each atom's Raman slopes 0.773, the tests of the frequencies 0.021 and the error of ε∞ 0.010, which is 0.776 in quadrature. A slow field also strains the crystal, which adds a part that isn't included. The light's frequency is taken as zero.

The error bars are numerical, and rounded up. They leave out the functional's own error, which is usually the larger, and all effects of temperature.
